# A search for the first reaction for F1-1: BaCaPb4Br2O5

Its self-consistent runs, the preliminary ones and those for corrections included. Energies and band edges depend on the cutoff and k-points, and different programs and functionals share no zero
| Program | Functional | Cutoff (eV) | Cell | Å³/atom | k-points | Energy (eV) | Pressure (GPa) | Largest force (eV/Å) |
| --- | --- | --- | --- | --- | --- | --- | --- | --- |
| VASP | r2scan+rvv10 (spin) | 500 | Ca1O1 | 13.799 | 16 | −24.02246 |  | 0.0000 |
| VASP | r2scan+rvv10 | 600 | Ca1O1 | 13.624 | 10 | −24.03012 | 0.025 | 0.0000 |
| VASP | r2scan+rvv10 | 600 | Ca1O1 | 13.624 | 35 | −24.03063 | 0.027 | 0.0000 |
| VASP | r2scan+rvv10 (spin) | 500 | Pb2O2 | 21.230 | 15 | −127.69111 |  | 0.1246 |
| VASP | r2scan+rvv10 | 600 | Pb2O2 | 19.862 | 9 | −127.71699 | 0.053 | 0.0000 |
| VASP | r2scan+rvv10 | 600 | Pb2O2 | 19.862 | 39 | −127.71954 | 0.024 | 0.0107 |
| VASP | r2scan+rvv10 (spin) | 500 | Ba8Br12O2 | 33.883 | 4 | −446.03759 |  | 0.0298 |
| VASP | r2scan+rvv10 | 600 | Ba8Br12O2 | 33.075 | 4 | −446.09392 | 0.010 | 0.0030 |
| VASP | r2scan+rvv10 | 600 | Ba8Br12O2 | 33.075 | 9 | −446.09965 | 0.012 | 0.0045 |
| VASP | r2scan+rvv10 (spin) | 500 | Pb26Br12O20 | 25.391 | 4 | −1789.74697 |  | 0.0701 |
| VASP | r2scan+rvv10 | 600 | Pb26Br12O20 | 23.958 | 3 | −1790.13455 | 0.042 | 0.0099 |
| VASP | r2scan+rvv10 | 600 | Pb26Br12O20 | 23.958 | 6 | −1790.12357 | 0.028 | 0.0126 |
| VASP | r2scan+rvv10 | 600 | O1H2 | 650.000 | 1 | −15.06425 | −0.002 | 0.0013 |
| VASP | r2scan+rvv10 | 600 | O1H2 | 650.000 | 1 | −15.06426 | −0.002 | 0.0012 |
| VASP | r2scan+rvv10 (spin) | 500 | H24O12 | 7.553 | 6 | −189.25167 |  | 0.1471 |
| VASP | r2scan+rvv10 | 600 | H24O12 | 7.623 | 6 | −189.36414 | 0.038 | 0.0126 |
| VASP | r2scan+rvv10 | 600 | H24O12 | 7.623 | 16 | −189.36346 | −0.243 | 0.0133 |
| VASP | r2scan+rvv10 (spin) | 500 | H24O12 | 7.799 | 6 | −189.14530 |  | 0.1302 |
| VASP | r2scan+rvv10 | 600 | H24O12 | 7.701 | 6 | −189.29033 | 0.054 | 0.0072 |
| VASP | r2scan+rvv10 | 600 | H24O12 | 7.701 | 18 | −189.29000 | −0.189 | 0.0077 |
| VASP | r2scan+rvv10 (spin) | 500 | H8O4 | 6.227 | 12 | −63.04217 |  | 0.1829 |
| VASP | r2scan+rvv10 | 600 | H8O4 | 6.065 | 12 | −63.09342 | 0.128 | 0.0228 |
| VASP | r2scan+rvv10 | 600 | H8O4 | 6.065 | 40 | −63.09315 | −0.150 | 0.0230 |
| VASP | r2scan+rvv10 (spin) | 500 | Ca1H2O2 | 11.031 | 17 | −40.26302 |  | 0.1283 |
| VASP | r2scan+rvv10 | 600 | Ca1H2O2 | 10.459 | 14 | −40.29816 | −0.026 | 0.0083 |
| VASP | r2scan+rvv10 | 600 | Ca1H2O2 | 10.459 | 60 | −40.29771 | −0.125 | 0.0090 |
| VASP | r2scan+rvv10 (spin) | 500 | Ba4H4Br4O4 | 21.901 | 8 | −234.14913 |  | 0.1437 |
| VASP | r2scan+rvv10 | 600 | Ba4H4Br4O4 | 21.234 | 6 | −234.20992 | −0.004 | 0.0035 |
| VASP | r2scan+rvv10 | 600 | Ba4H4Br4O4 | 21.234 | 18 | −234.21177 | −0.046 | 0.0040 |
| VASP | r2scan+rvv10 (spin) | 500 | Pb12Br8O8 | 26.248 | 6 | −852.57243 |  | 0.0310 |
| VASP | r2scan+rvv10 | 600 | Pb12Br8O8 | 25.278 | 3 | −852.62087 | 0.001 | 0.0035 |
| VASP | r2scan+rvv10 | 600 | Pb12Br8O8 | 25.278 | 12 | −852.67798 | −0.047 | 0.0152 |
| VASP | r2scan+rvv10 (spin) | 500 | Ca1H2O2 | 10.939 | 24 | −40.24767 |  | 0.2372 |
| VASP | r2scan+rvv10 | 600 | Ca1H2O2 | 10.466 | 21 | −40.29808 | −0.029 | 0.0135 |
| VASP | r2scan+rvv10 | 600 | Ca1H2O2 | 10.461 | 21 | −40.29716 | −0.006 | 0.0126 |
| VASP | r2scan+rvv10 | 600 | Ca1H2O2 | 10.461 | 113 | −40.29764 | −0.135 | 0.0121 |
